# The study of a defect in HSE06 for F2-1: Cs15Na3Nb2V2AsPO24

Its self-consistent runs, the preliminary ones and those for corrections included. Energies and band edges depend on the cutoff and k-points, and different programs and functionals share no zero. A gap that is reported also takes in k-points off these meshes
| Program | Functional | Cutoff (eV) | Cell | Å³/atom | k-points | Energy (eV) | Band edges on its mesh (eV) | Pressure (GPa) | Largest force (eV/Å) |
| --- | --- | --- | --- | --- | --- | --- | --- | --- | --- |
| Our DFT code | r2scan+rvv10 | 500 | Cs15Na3Nb2V2As1P1O24 | 21.016 | 7 | −123986.02129 | 5.1737 9.3231 | −0.017 | 0.0913 |
| Our DFT code | r2scan+rvv10 | 500 | Cs15Na3Nb2V2As1P1O24 | 21.009 | 7 | −123986.02276 | 5.1741 9.3240 | 0.002 | 0.0080 |
| Our DFT code | r2scan+rvv10 | 500 | Cs15Na3Nb2V2As1P1O24 | 21.009 | 26 | −123986.02280 | 5.1740 9.3200 | 0.002 | 0.0080 |
| Our DFT code | r2scan (the frozen core as stored) | 500 | Cs15Na3Nb2V2As1P1O24 | 21.009 | 7 | −124033.11759 | 5.1970 9.3587 | 0.916 | 0.0724 |
| Our DFT code | r2scan (the frozen core as stored) | 500 | Cs15Na3Nb2V2As1P1O24 | 21.009 | 26 | −124033.11763 | 5.1970 9.3548 | 0.916 | 0.0724 |
| Our DFT code | r2scan (the frozen core as stored) | 500 | Cs15Na3Nb2V2As1P1O24 | 21.009 | 26 | −124033.11763 | 5.1970 9.3548 |  |  |
| Our DFT code | hse06 (the frozen core as stored) | 500 | Cs15Na3Nb2V2As1P1O24 | 21.009 | 3 | −123793.15210 | 4.4103 9.7533 |  |  |
| Our DFT code | r2scan (the frozen core as stored) | 500 | Cs15Na3Nb2V2As1P1O24 | 21.009 | 14 | −124033.11762 | 5.1970 9.3587 | 0.916 | 0.0724 |
| VASP | r2scan | 420 | Cs15Na3Nb2V2As1P1O24 | 21.009 | 14 | −739.44022 |  | 0.707 | 0.8316 |
| VASP | r2scan+rvv10 | 420 | Cs15Na3Nb2V2As1P1O24 | 21.009 | 14 | −727.23625 |  | −0.170 | 0.8755 |
| Our DFT code | r2scan | 500 | Cs15Na3Nb2V2As1P1O24 | 21.009 | 7 | −124033.11505 | 5.1970 9.3601 | 0.934 | 0.0512 |
| Our DFT code | r2scan | 500 | Cs15Na3Nb2V2As1P1O24 | 21.009 | 26 | −124033.11508 | 5.1970 9.3562 | 0.934 | 0.0512 |
| Our DFT code | r2scan | 500 | Cs15Na3Nb2V2As1P1O24 | 21.009 | 7 | −124033.11505 | 5.1970 9.3601 |  |  |
| Our DFT code | r2scan | 500 | Cs15Na3Nb2V2As1P1O24 | 21.009 | 7 | −124033.11505 | 5.1969 9.3602 |  |  |

Its other runs
| Program | Run | Functional | Cutoff or basis | Atoms | k-mesh | Charge | Energy (eV) | Levels round the gap (eV) |
| --- | --- | --- | --- | --- | --- | --- | --- | --- |
| VASP | supercell | pbesol | 300 eV | 96 | one point |  | −590.71896 | 0.841 0.863 4.569 4.606 |
| VASP | supercell | pbesol | 300 eV | 95 | one point | -1 | −584.89702 | 0.834 0.880 4.534 4.570 |
| VASP | supercell | pbesol | 300 eV | 95 | one point | -1 | −584.59318 | 0.751 0.774 4.538 4.574 |
| VASP | supercell | pbesol | 300 eV | 95 | one point | -1 | −584.65901 | 0.761 0.794 4.542 4.560 |
| VASP | supercell | pbesol | 300 eV | 95 | one point | +1 | −586.05144 | 0.450 0.463 0.465 4.495 |
| VASP | supercell | pbesol | 300 eV | 95 | one point | +1 | −586.03484 | 0.449 0.462 0.465 4.497 |
| VASP | supercell | pbesol | 300 eV | 95 | one point | +1 | −585.95471 | 0.451 0.462 0.468 4.508 |
| VASP | supercell | pbesol | 300 eV | 95 | one point |  | −585.58220 | 0.488 0.506 4.540 4.572; 0.549 0.566 0.576 4.541 |
| VASP | supercell | pbesol | 300 eV | 95 | one point |  | −585.57885 | 0.491 0.507 4.543 4.578; 0.552 0.569 0.580 4.544 |
| VASP | supercell | r2scan+rvv10 | 420 eV | 96 | one point |  | −1454.67795 | 0.530 0.550 4.648 4.683 |
| VASP | supercell | r2scan+rvv10 | 420 eV | 95 | one point | -1 | −1446.74618 | 0.583 0.628 4.594 4.625 |
| VASP | supercell | r2scan+rvv10 | 420 eV | 95 | one point |  | −1447.13208 | 0.144 0.157 4.632 4.664; 0.188 0.250 0.258 4.631 |
| VASP | supercell distorted for a carrier | pbesol | 300 eV | 95 | one point | -1 | −584.08693 | 1.686 2.284 4.431 4.461 |
| VASP | supercell distorted for a carrier | pbesol | 300 eV | 95 | one point | -1 | −583.95049 | 1.830 2.471 4.487 4.518 |
| VASP | supercell distorted for a carrier | pbesol | 300 eV | 95 | one point | -1 | −584.11654 | 1.676 2.238 4.430 4.460 |
| VASP | supercell distorted for a carrier | pbesol | 300 eV | 95 | one point | -1 | −584.38261 | 1.097 1.376 4.492 4.506 |
| VASP | supercell distorted for a carrier | r2scan+rvv10 | 420 eV | 95 | one point | -1 | −1445.86178 | 1.478 2.117 4.563 4.589 |
| VASP | supercell distorted for a carrier | r2scan+rvv10 | 420 eV | 95 | one point | -1 | −1445.94427 | 1.373 1.961 4.501 4.524 |
| VASP | supercell | pbesol | 300 eV | 95 | one point | -1 | −584.89828 | 0.861 0.912 4.529 4.566 |
| VASP | supercell | pbesol | 300 eV | 95 | one point | -1 | −584.89535 | 0.868 0.920 4.527 4.562 |
| VASP | supercell | pbesol | 300 eV | 96 | one point |  | −590.71394 | 0.841 0.863 4.565 4.600 |
| VASP | supercell | hse06 | 420 eV | 95 | one point | -1 | −684.65882 | −0.181 −0.129 5.090 5.124 |
| VASP | supercell | hse06 | 420 eV | 96 | one point |  | −690.32781 | −0.245 −0.225 5.145 5.182 |
| VASP | supercell | hse06 | 420 eV | 95 | one point |  | −684.83451 | −0.282 −0.245 5.168 5.200; −0.282 −0.245 0.723 5.169 |
